# Powder patterns and thermal motion: Li4Fe2SnBr14, polymorph F3

DFT here is VASP in r²SCAN+rVV10.

The nominal charges in Li4Fe2SnBr14 are Li +1, Fe +3, Sn +4 and Br -1.

Conventional cell of polymorph F3 at 300 K, from DFT's static cell and the learned potential's expansion by zero-point and thermal motion together
Polymorph F3's values are those of ordering S18 (C2/m, 21 atoms) alone. It stands for 100% of the weight at 300 K, which is its own and that of any other orderings that weren't calculated and are assigned to it. It is periodic, so disorder among the sites isn't included.
| Space group | a (Å) | b | c | α (°) | β | γ |
| --- | --- | --- | --- | --- | --- | --- |
| C2/m | 6.585 | 27.010 | 6.655 | 90.0 | 108.2 | 90.0 |

Its highest X-ray peaks from 2θ = 3.1° to 70°, simulated for a wavelength of 1.5406 Å and lines 0.12° wide, each given by the reflection that adds the most at its top, and how far the learned potential's own cell would shift that
| h k l | d (Å) | 2θ (°) | Peak's height (highest = 100) | Shift in 2θ (°) |
| --- | --- | --- | --- | --- |
| 0 0 2 | 3.161 | 28.21 | 31 | 0.37 |
| 1 7 −1 | 3.132 | 28.48 | 83 | 0.16 |
| 1 7 1 | 2.736 | 32.70 | 100 | 0.38 |
| 2 0 −2 | 2.681 | 33.39 | 48 | 0.10 |
| 1 7 −3 | 1.923 | 47.24 | 30 | 0.40 |
| 3 7 −1 | 1.908 | 47.63 | 31 | 0.31 |

Mean square displacements in F3 at 300 K, in the learned potential (Å²)
| Li | Fe | Br | Sn |
| --- | --- | --- | --- |
| 0.0348 | 0.0176 | 0.0188 | 0.0141 |

Limits and warnings
Texture, absorption, anomalous scattering and diffuse scattering are left out.
Each ordering is periodic, so lines that come only from its order would be weaker, broader or absent in a disordered sample.
The neutron pattern is the nuclei's alone, with no magnetic lines.
In F3 47% of the rms force at 600 K isn't harmonic, so its values at that temperature and above are rough.
For Li in F3 51% of the rms force isn't harmonic at 300 K, so that element's motion is rough from there.
No separate long-range electric term is added to the phonons, so the splitting of longitudinal from transverse optical modes is missing at Γ and rough near it.
Fluorescence from Fe would raise the background at this wavelength (copper Kα₁).
